# Thermoelectric transport: Nb5Ag3Cl28, polymorph S4

The nominal charges in Nb5Ag3Cl28 are Nb +5, Ag +1 and Cl -1.

Seebeck coefficient from the bands alone at 300 K, by net doping, for S4 with a gap of 1.65 eV, in μV/K (VASP, r²SCAN without spin–orbit coupling; BoltzTraP2; ± is the largest change with a tenth of the k-points left out)
| State | Carriers | 10¹⁸ per cm³ | 10¹⁹ | 10²⁰ | 10¹⁹, with the rate following the density of states |
| --- | --- | --- | --- | --- | --- |
| S4 | holes (too heavy for band transport) | +689 | +491 ± 1 | +292 | +480 |
| S4 | electrons (too heavy for band transport) | −765 | −567 ± 1 | −368 | −599 |

No power factor or zT
Neither is given for holes and electrons, since their scattering wasn't calculated.
